# Adsorption by DFT for Re: CoRe6Au

Its self-consistent runs, the preliminary ones and those for corrections included. Energies and band edges depend on the cutoff and k-points, and different programs and functionals share no zero. A gap that is reported also takes in k-points off these meshes
| Program | Functional | Cutoff (eV) | Cell | Å³/atom | k-points | Energy (eV) | Band edges on its mesh (eV) | Pressure (GPa) | Largest force (eV/Å) |
| --- | --- | --- | --- | --- | --- | --- | --- | --- | --- |
| Our DFT code | r2scan+rvv10 | 500 | Re2 | 14.602 | 30 | −21756.05640 |  | −0.295 | 0.0000 |
| Our DFT code | r2scan+rvv10 | 500 | Re2 | 14.593 | 222 | −21756.05144 |  | 0.007 | 0.0000 |
| Our DFT code | r2scan+rvv10 | 500 | Re2 | 14.595 | 488 | −21756.05272 |  | 0.002 | 0.0000 |
| Our DFT code | r2scan+rvv10 | 500 | Re4 | 34.746 | 24 | −43509.52798 |  | −1.997 | 0.0026 |
| Our DFT code | r2scan+rvv10 | 500 | Re16N1 | 32.703 | 7 | −174424.04625 |  | −1.161 | 0.6157 |
| Our DFT code | r2scan+rvv10 | 500 | Re16N1 | 32.703 | 4 | −174423.41450 |  | −0.874 | 1.1076 |
| Our DFT code | r2scan+rvv10 | 500 | Re16N1 | 32.703 | 9 | −174424.38079 |  | −0.838 | 0.2632 |
| Our DFT code | r2scan+rvv10 | 500 | Re16N1 | 32.703 | 5 | −174423.98038 |  | −1.323 | 0.1381 |
| Our DFT code | r2scan+rvv10 | 500 | Re16N1 | 32.703 | 21 | −174424.28782 |  | −0.736 | 0.2328 |
| Our DFT code | r2scan+rvv10 | 500 | Re16 | 34.746 | 10 | −174038.16450 |  | −2.004 | 0.0432 |
| Our DFT code | r2scan+rvv10 | 500 | Re16O1 | 32.703 | 7 | −174607.48176 |  | −1.095 | 0.4888 |
| Our DFT code | r2scan+rvv10 | 500 | Re16O1 | 32.703 | 4 | −174606.68822 |  | −1.127 | 0.9430 |
| Our DFT code | r2scan+rvv10 | 500 | Re16O1 | 32.703 | 9 | −174607.79454 |  | −1.149 | 0.0854 |
| Our DFT code | r2scan+rvv10 | 500 | Re16O1 | 32.703 | 21 | −174607.73126 |  | −1.069 | 0.0937 |
| Our DFT code | r2scan+rvv10 | 500 | N2 | 975.000 | 1 | −769.01641 | −10.5962 −1.4809 | 0.000 | 0.0023 |
| Our DFT code | r2scan+rvv10 | 500 | O1H2 | 650.000 | 1 | −599.93116 | −7.5160 −0.2824 | 0.000 | 0.0190 |
| Our DFT code | r2scan+rvv10 | 500 | H2 | 975.000 | 1 | −31.80144 | −10.7585 0.1427 | 0.000 | 0.0074 |
